# Phonons of NaCl in DFT: NaCr3Cl8O

Calculated with VASP (r²SCAN+rVV10) and phonopy.

## The displacements

| Run | Atom | Displacement (Å) | Energy above the undisplaced cell (meV) | Restoring force over displacement (eV/Å²) | Electronic steps |
| --- | --- | --- | --- | --- | --- |
| 1 | Na 1 | 0.0107 0.0160 0.0053 | 0.40 | 2.487 | 11 |
| 2 | Cl 21 | 0.0107 0.0160 0.0053 | 0.61 | 3.051 | 11 |
| 3 | Na 1 | −0.0107 −0.0160 −0.0053 | 0.40 | 2.487 | 11 |
| 4 | Cl 21 | −0.0107 −0.0160 −0.0053 | 0.61 | 3.055 | 11 |

## The run that the report quotes

```
DAV:   5    -0.266176526531E+03    0.15438E-02   -0.53190E-04   424   0.110E-01    0.497E-02
DAV:   6    -0.266175853316E+03    0.67321E-03   -0.90664E-05   560   0.543E-02    0.251E-02
DAV:   7    -0.266175965062E+03   -0.11175E-03   -0.49340E-06   344   0.143E-02    0.831E-03
DAV:   8    -0.266175867745E+03    0.97316E-04   -0.30745E-06   312   0.844E-03    0.517E-03
DAV:   9    -0.266175905404E+03   -0.37659E-04   -0.11297E-06   240   0.595E-03    0.276E-03
DAV:  10    -0.266175914306E+03   -0.89020E-05   -0.18825E-07   224   0.351E-03    0.833E-04
DAV:  11    -0.266175914770E+03   -0.46451E-06   -0.12533E-07   224   0.163E-03
   1 F= -.26617591E+03 E0= -.26617591E+03  d E =-.747228E-14
```

```
  FREE ENERGIE OF THE ION-ELECTRON SYSTEM (eV)
  ---------------------------------------------------
  free  energy   TOTEN  =      -266.17591477 eV

  energy  without entropy=     -266.17591477  energy(sigma->0) =     -266.17591477
 POSITION                                       TOTAL-FORCE (eV/Angst)
 -----------------------------------------------------------------------------------
      0.00000      0.00000      0.00000        -0.001106     -0.001990     -0.001254
     11.10321     -2.77580     -8.32741         0.008219      0.002477      0.000862
     11.10321      0.00000     -5.55160         0.000975     -0.000099     -0.000248
     11.10321      2.77580     -2.77580         0.000471      0.000665     -0.000521
      5.55160     -2.77580     -2.77580         0.000468      0.000669     -0.000531
      5.55160      0.00000     -0.00000         0.000976     -0.000102     -0.000258
      8.32741      2.77580     -5.55160         0.001755      0.011675      0.000879
      8.32741      5.55160     -2.77580         0.001706      0.002529      0.004264
      2.77580     -0.00000     -2.77580        -0.000033     -0.000091     -0.001630
      2.77580      2.77580     -0.00000         0.001728      0.002583      0.004191
     13.87901     -0.00000     -8.32741         0.001676      0.013084      0.000846
     13.87901      2.77580     -5.55160        -0.000901     -0.000768     -0.000127
     11.10321      5.55160     -5.55160         0.008736      0.002383      0.000831
      5.55160      0.00000     -5.55160        -0.001114     -0.001977     -0.001269
      5.55160      2.77580     -2.77580        -0.000602     -0.000345      0.001345
      8.32741     -2.77580     -5.55160        -0.000917      0.000062      0.000533
      8.32741     -0.00000     -2.77580        -0.000031     -0.001076      0.000166
      8.32741      2.77580     -0.00000        -0.000913      0.000059      0.000532
      5.55160      5.55160     -0.00000        -0.000604     -0.000335      0.001367
      8.32741     -0.00000     -8.32741        -0.000923     -0.000757     -0.000120
      8.33810      5.56764     -5.54626        -0.032858     -0.048790     -0.016220
      8.32741      8.32741     -2.77580        -0.000302      0.003974      0.004303
      8.32741     -5.55160     -5.55160         0.000152     -0.000147      0.000164
      8.32741     -2.77580     -2.77580        -0.000269      0.001411     -0.002480
      8.32741      0.00000     -0.00000         0.000179      0.001198      0.000134
      8.32741     -2.77580     -8.32741         0.001136     -0.000486     -0.000198
      5.55160     -2.77580     -5.55160         0.002580     -0.001206      0.003025
      5.55160     -0.00000     -2.77580        -0.000038      0.000610      0.000180
      5.55160      2.77580     -0.00000         0.000610     -0.000960     -0.001631
     11.10321      8.32741     -5.55160         0.005265      0.005118     -0.000075
      5.55160      2.77580     -5.55160         0.005069      0.005000     -0.000048
      5.55160      5.55160     -2.77580         0.000610     -0.000962     -0.001637
      8.32741      0.00000     -5.55160         0.000186      0.001127      0.000111
      8.32741      2.77580     -2.77580        -0.000270      0.001465     -0.002427
      8.32741      5.55160     -0.00000         0.000176     -0.000162      0.000159
     11.10321     -0.00000     -2.77580        -0.000018      0.000622      0.000185
      5.55160     -5.55160     -2.77580         0.002527     -0.001169      0.002975
     11.10321     -0.00000     -8.32741        -0.002017      0.000373     -0.000269
      2.77580      0.00000     -0.00000        -0.000288      0.003900      0.004144
     11.10321      2.77580     -5.55160        -0.001997      0.000439     -0.000255
 -----------------------------------------------------------------------------------
    total drift:                                0.000594     -0.000210      0.000552
```

## Frequencies at the wave vectors that the supercell holds, in THz

(0.400, 0.100, 0.300): 2.48 2.81 4.93 5.27 5.89 6.34

(0.000, 0.500, 0.500): 2.58 2.58 4.32 5.88 5.88 6.28

(0.300, −0.050, −0.150): 3.03 3.71 4.62 4.94 5.45 6.92

(0.200, −0.200, 0.400): 3.30 4.06 4.14 5.51 5.93 6.04

(0.500, 0.250, −0.250): 3.64 3.64 4.56 5.13 6.08 6.08

Further known sources of error: the phonons' missing dipole–dipole term.
